# Powder patterns and thermal motion: Ta5Sb4As5Se8N18, polymorph S6

DFT here is VASP in r²SCAN+rVV10.

The nominal charges in Ta5Sb4As5Se8N18 are Ta +5, Sb +5, As +5, Se -2 and N -3.

Conventional cell of polymorph S6 in DFT, without thermal expansion
| Space group | a (Å) | b | c | α (°) | β | γ |
| --- | --- | --- | --- | --- | --- | --- |
| P1 | 3.574 | 11.614 | 21.550 | 96.1 | 93.7 | 98.8 |

Its highest X-ray peaks from 2θ = 3.1° to 70°, simulated for a wavelength of 1.5406 Å and lines 0.12° wide, each given by the reflection that adds the most at its top, and how far the learned potential's own cell would shift that
| h k l | d (Å) | 2θ (°) | Peak's height (highest = 100) | Shift in 2θ (°) |
| --- | --- | --- | --- | --- |
| 0 0 1 | 21.355 | 4.13 | 100 | −0.04 |
| 0 0 2 | 10.677 | 8.27 | 9 | −0.07 |
| 0 0 3 | 7.118 | 12.42 | 3 | −0.11 |
| 0 3 −6 | 2.765 | 32.35 | 2 | −0.03 |
| 1 0 6 | 2.405 | 37.36 | 2 | −0.16 |
| −2 1 1 | 1.787 | 51.08 | 2 | 0.19 |

Limits and warnings
Texture, absorption, anomalous scattering and diffuse scattering are left out.
No thermal factors or expansion could be calculated for S6, since too many of its interpolated phonons in the learned potential are imaginary.


DFT did not finish relaxing S6, so its peaks' angles, and their shifts in the learned potential's cell, are for a cell that isn't
  at DFT's minimum.